# Searches of neighbouring compositions: ZrTa2In3F23

DFT here is VASP in r²SCAN+rVV10. “The potential” is a learned interatomic potential.

Ta3InF18, as DFT relaxed it:
P321; a 8.511, b 8.511, c 4.742, α 90.0, β 90.0, γ 120.0
Ta 3e 0.000 0.638 0.000
In 1b 0.000 0.000 0.500
F 6g 0.905 0.775 0.237
F 6g 0.446 0.892 0.752
F 6g 0.220 0.428 0.217
Ta has 6 F at 1.84–2.06 Å; In has 6 F at 2.08 Å.

The relaxation of Ta3InF18 on the coarser k-mesh, printed by the script:
step   energy/eV  volume/Å³  force/(eV/Å)  pressure/GPa  cycles
   1  -298.89054    308.967        0.4267         1.674      10
   2  -298.90957    302.829         0.449         2.109      10
   3  -298.95513    297.465        0.0332        -0.002      10

VASP's OSZICAR for Ta3InF18, on the final 5×3×3 k-mesh:
       N       E                     dE             d eps       ncg     rms          rms(c)
DAV:   1    -0.299047643403E+03   -0.29905E+03   -0.51324E+00  4600   0.161E+01    0.816E+01
DAV:   2    -0.298953871504E+03    0.93772E-01   -0.50748E-01  4984   0.665E+00    0.497E+01
DAV:   3    -0.298960771870E+03   -0.69004E-02   -0.60631E-02  4800   0.440E+00    0.220E+00
DAV:   4    -0.298958442470E+03    0.23294E-02   -0.11483E-02  4872   0.156E+00    0.426E-01
DAV:   5    -0.298958631903E+03   -0.18943E-03   -0.46968E-03  4800   0.643E-01    0.339E-01
DAV:   6    -0.298958550084E+03    0.81819E-04   -0.44692E-04  4848   0.319E-01    0.975E-02
DAV:   7    -0.298958571832E+03   -0.21749E-04   -0.19150E-04  4648   0.129E-01    0.597E-02
DAV:   8    -0.298958561317E+03    0.10515E-04   -0.14307E-05  2592   0.799E-02    0.440E-02
DAV:   9    -0.298958561044E+03    0.27302E-06   -0.13856E-05  2312   0.504E-02
   1 F= -.29895856E+03 E0= -.29895856E+03  d E =-.184940E-26

TaInF8, as DFT relaxed it:
P21212; a 4.831, b 4.969, c 11.406, α 90.0, β 90.0, γ 90.0
Ta 2a 0.000 0.000 0.164
In 2b 0.500 0.000 0.428
F 4c 0.736 0.333 0.939
F 4c 0.724 0.801 0.807
F 4c 0.755 0.838 0.557
F 4c 0.731 0.350 0.700
Ta has 6 F at 1.84–2.05 Å; In has 6 F at 2.06–2.09 Å.

The relaxation of TaInF8 on the coarser k-mesh, printed by the script:
step   energy/eV  volume/Å³  force/(eV/Å)  pressure/GPa  cycles
   1  -255.18608    281.452        0.4251         1.814      10
   2  -255.20188    275.857        0.4354         2.224      16
   3  -255.24269    273.293        0.0386        -0.159      11
   4  -255.24427    274.177        0.0287        -0.081      20
   5  -255.24611    273.803        0.0131         0.001      16

VASP's OSZICAR for TaInF8, on the final 5×5×2 k-mesh:
       N       E                     dE             d eps       ncg     rms          rms(c)
DAV:   1    -0.255526370577E+03   -0.25553E+03   -0.53199E+00  7496   0.150E+01    0.782E+01
DAV:   2    -0.255232658556E+03    0.29371E+00   -0.10538E+00  7688   0.129E+01    0.463E+01
DAV:   3    -0.255247942791E+03   -0.15284E-01   -0.12609E-01  7640   0.510E+00    0.464E+00
DAV:   4    -0.255245864359E+03    0.20784E-02   -0.14413E-02  7744   0.160E+00    0.780E-01
DAV:   5    -0.255246240878E+03   -0.37652E-03   -0.61607E-03  7776   0.773E-01    0.296E-01
DAV:   6    -0.255246117126E+03    0.12375E-03   -0.20606E-03  7288   0.769E-01    0.152E-01
DAV:   7    -0.255246064926E+03    0.52201E-04   -0.33830E-04  7248   0.306E-01    0.709E-02
DAV:   8    -0.255246055094E+03    0.98319E-05   -0.20454E-05  4296   0.690E-02    0.336E-02
DAV:   9    -0.255246056706E+03   -0.16120E-05   -0.57977E-05  5664   0.664E-02
   1 F= -.25524606E+03 E0= -.25524606E+03  d E =-.576891E-21

TaIn2F11, as DFT relaxed it:
P1; a 5.257, b 5.604, c 14.666, α 87.4, β 79.7, γ 90.0
Ta 0.209 0.459 0.617
Ta 0.834 0.038 0.367
In 0.814 0.220 0.858
In 0.319 0.717 0.858
In 0.186 0.782 0.125
In 0.680 0.279 0.126
F 0.254 0.668 0.724
F 0.019 0.235 0.722
F 0.508 0.040 0.821
F 0.132 0.248 0.533
F 0.609 0.250 0.992
F 0.895 0.622 0.631
F 0.499 0.953 0.159
F 0.397 0.683 0.536
F 0.975 0.900 0.892
F 0.666 0.546 0.824
F 0.122 0.398 0.898
F 0.493 0.295 0.649
F 0.875 0.599 0.092
F 0.943 0.815 0.447
F 0.389 0.749 0.992
F 0.150 0.203 0.335
F 0.338 0.460 0.163
F 0.988 0.831 0.259
F 0.028 0.101 0.086
F 0.673 0.248 0.452
F 0.749 0.263 0.262
F 0.535 0.875 0.353
Ta has 6 F at 1.84–2.06 Å; In has 6 F at 2.05–2.09 Å.

The relaxation of TaIn2F11 on the coarser k-mesh, printed by the script:
step   energy/eV  volume/Å³  force/(eV/Å)  pressure/GPa  cycles
   1  -338.73995    440.439        0.3938         1.758      11
   2  -338.77075    431.684        0.4157         1.989      25
   3  -338.82805     422.59        0.0717        -0.025      17
   4  -338.83454    425.809        0.0322         0.174      16
   5  -338.82667    432.981        0.0774         -0.04      13
   6  -338.83638    429.801        0.0292         0.011      21
   7    -338.808    417.857        0.1213         0.058      13
   8  -338.83861    426.884        0.0259         0.071      14
   9  -338.78865    415.041        0.1505         0.016      13
  10  -338.83783    424.668        0.0147         0.109      13

VASP's OSZICAR for TaIn2F11, on the final 5×4×2 k-mesh:
       N       E                     dE             d eps       ncg     rms          rms(c)
DAV:   1    -0.339009544311E+03   -0.33901E+03   -0.84171E+00 13088   0.335E+01    0.781E+01
DAV:   2    -0.338818700926E+03    0.19084E+00   -0.83814E-01 13112   0.146E+01    0.512E+01
DAV:   3    -0.338840182066E+03   -0.21481E-01   -0.35727E-01 12808   0.110E+01    0.428E+00
DAV:   4    -0.338837687933E+03    0.24941E-02   -0.92080E-02 12992   0.505E+00    0.152E+00
DAV:   5    -0.338838003946E+03   -0.31601E-03   -0.14542E-02 13112   0.126E+00    0.375E-01
DAV:   6    -0.338838066399E+03   -0.62453E-04   -0.41972E-03 13080   0.697E-01    0.245E-01
DAV:   7    -0.338838049805E+03    0.16594E-04   -0.81408E-04 11744   0.407E-01    0.219E-01
DAV:   8    -0.338838026855E+03    0.22950E-04   -0.43215E-04 11792   0.221E-01    0.522E-02
DAV:   9    -0.338838041617E+03   -0.14762E-04   -0.17246E-04 10472   0.132E-01    0.961E-02
DAV:  10    -0.338838040987E+03    0.63017E-06   -0.22646E-05  6248   0.545E-02
   1 F= -.33883804E+03 E0= -.33883804E+03  d E =-.424695E-58

Ta2In3F19, as DFT relaxed it:
R-3; a 5.071, b 5.071, c 42.866, α 90.0, β 90.0, γ 120.0
Ta 6c 0.333 0.667 0.215
In 6c 0.000 0.000 0.275
In 3a 0.000 0.000 0.000
F 18f 0.976 0.661 0.204
F 18f 0.612 0.961 0.084
F 18f 0.984 0.668 0.304
F 3b 0.333 0.667 0.167
Ta has 7 F at 1.85–2.07 Å; In has 6 F at 2.07–2.09 Å.

The relaxation of Ta2In3F19 on the coarser k-mesh, printed by the script:
step   energy/eV  volume/Å³  force/(eV/Å)  pressure/GPa  cycles
   1  -297.13446     328.16        0.4021         1.954      11
   2   -297.1566    321.632        0.4144         2.448      12
   3  -297.21276    319.573        0.0328        -0.205      12
   4  -297.21522    319.691        0.0167        -0.098      14
   5  -297.21472    318.251        0.0107         0.216      12

VASP's OSZICAR for Ta2In3F19, on the final 6×5×2 k-mesh:
       N       E                     dE             d eps       ncg     rms          rms(c)
DAV:   1    -0.297272270102E+03   -0.29727E+03   -0.56737E+00 16160   0.202E+01    0.795E+01
DAV:   2    -0.297203624027E+03    0.68646E-01   -0.58144E-01 16384   0.863E+00    0.511E+01
DAV:   3    -0.297221137908E+03   -0.17514E-01   -0.16227E-01 16200   0.494E+00    0.278E+00
DAV:   4    -0.297218879356E+03    0.22586E-02   -0.45306E-02 16144   0.305E+00    0.724E-01
DAV:   5    -0.297219578956E+03   -0.69960E-03   -0.11019E-02 16376   0.944E-01    0.324E-01
DAV:   6    -0.297219755714E+03   -0.17676E-03   -0.42064E-03 16104   0.973E-01    0.268E-01
DAV:   7    -0.297219726090E+03    0.29623E-04   -0.85170E-04 15288   0.326E-01    0.293E-01
DAV:   8    -0.297219684845E+03    0.41245E-04   -0.14434E-04  8040   0.120E-01    0.157E-01
DAV:   9    -0.297219597926E+03    0.86919E-04   -0.63868E-04 14536   0.358E-01    0.186E-01
DAV:  10    -0.297219590788E+03    0.71379E-05   -0.10445E-04 14328   0.135E-01    0.741E-02
DAV:  11    -0.297219593581E+03   -0.27933E-05   -0.10080E-05  8104   0.508E-02
   1 F= -.29721959E+03 E0= -.29721959E+03  d E =-.567759E-15

InF2, as DFT relaxed it:
C2/c; a 13.242, b 5.217, c 5.766, α 90.0, β 106.9, γ 90.0
In 4e 0.000 0.264 0.750
In 4d 0.250 0.250 0.500
F 8f 0.103 0.092 0.456
F 8f 0.203 0.575 0.657
In has 4 or 6 F at 2.05–2.63 Å.

The relaxation of InF2 on the coarser k-mesh, printed by the script:
step   energy/eV  volume/Å³  force/(eV/Å)  pressure/GPa  cycles
   1  -141.58651    196.375        0.0261        -0.748      10
   2  -141.60163     192.47        0.0231        -0.264      23
   3  -141.60607    190.541        0.0064         0.018      11

VASP's OSZICAR for InF2, on the final 5×4×4 k-mesh:
       N       E                     dE             d eps       ncg     rms          rms(c)
DAV:   1    -0.141768814498E+03   -0.14177E+03   -0.57573E+00 11032   0.474E+01    0.372E+00
DAV:   2    -0.141592502329E+03    0.17631E+00   -0.85206E-01 11904   0.262E+01    0.376E+00
DAV:   3    -0.141602828912E+03   -0.10327E-01   -0.11522E-01 11928   0.462E+00    0.319E+00
DAV:   4    -0.141611573682E+03   -0.87448E-02   -0.34207E-02 11280   0.333E+00    0.650E-01
DAV:   5    -0.141606254438E+03    0.53192E-02   -0.11932E-02 11896   0.266E+00    0.374E-01
DAV:   6    -0.141606166854E+03    0.87584E-04   -0.38484E-03 11616   0.849E-01    0.913E-02
DAV:   7    -0.141606200041E+03   -0.33187E-04   -0.37163E-04 11032   0.334E-01    0.338E-02
DAV:   8    -0.141606208892E+03   -0.88506E-05   -0.43417E-05  8872   0.112E-01    0.187E-02
DAV:   9    -0.141606207342E+03    0.15500E-05   -0.49351E-06  5608   0.565E-02
   1 F= -.14160621E+03 E0= -.14160621E+03  d E =-.119309E-18

F, as DFT relaxed it:
C2/c; a 4.897, b 3.249, c 6.454, α 90.0, β 90.3, γ 90.0
F 8f 0.250 0.153 0.403
.

The relaxation of F on the coarser k-mesh, printed by the script:
step  energy/eV  volume/Å³  force/(eV/Å)  pressure/GPa  cycles
   1  -11.46921     64.891        0.2517         -0.49       9
   2  -11.47731     63.601        0.2609        -0.461      11
   3   -11.5038     59.045        0.2627        -0.284       9
   4  -11.52456     53.926         0.244         0.162       8
   5  -11.52904     50.357        0.1379         0.696       9
   6  -11.53162     51.703        0.0215        -0.104      10
   7  -11.53201     51.661        0.0275         -0.13      10
   8  -11.53315      51.13        0.0532        -0.135       9
   9  -11.53275      50.85        0.0115         0.073       9
  10  -11.53374     51.378        0.0313          0.07       9
  11  -11.53367     51.376        0.0289        -0.119      10
  12  -11.53379     51.334        0.0028             0      10

VASP's OSZICAR for F, on the final 12×12×5 k-mesh:
       N       E                     dE             d eps       ncg     rms          rms(c)
DAV:   1    -0.115342525926E+02   -0.11534E+02   -0.59207E-01 11152   0.127E+01    0.487E-01
DAV:   2    -0.115349986669E+02   -0.74607E-03   -0.16581E-02 15104   0.133E+00    0.302E-01
DAV:   3    -0.115353234047E+02   -0.32474E-03   -0.26188E-03 15980   0.688E-01    0.827E-02
DAV:   4    -0.115352649527E+02    0.58452E-04   -0.63026E-05 18168   0.127E-01    0.514E-02
DAV:   5    -0.115352421095E+02    0.22843E-04   -0.95423E-05 17284   0.167E-01    0.502E-03
DAV:   6    -0.115352432742E+02   -0.11647E-05   -0.10367E-06  9612   0.117E-02
   1 F= -.11535243E+02 E0= -.11535243E+02  d E =-.543828E-11

The lowest states of the two searches for TaInF8, in the potential:
group   atoms  Å³/atom  meV/atom
P21212     20    14.07       0.0
Cmcm       20    13.96       3.6
P1         40    16.05       4.0
P321       20    13.52       4.6
P21        40    15.89       5.2
P1         60    15.92       5.5
P21        20    15.93       5.6
Cc         20    14.13       5.7
Fmm2       10    12.11       9.2
P2/c       20    11.52      14.1
C2/c       20    11.78      14.2
P1         20    13.16      17.9

The lowest of them:
P21; a 4.852, b 5.065, c 11.453, α 90.0, β 90.0, γ 90.0
Ta 2a 0.250 0.251 0.168
In 2a 0.750 0.249 0.431
F 2a 0.987 0.595 0.937
F 2a 0.487 0.408 0.064
F 2a 0.964 0.050 0.805
F 2a 0.463 0.951 0.195
F 2a 0.007 0.078 0.553
F 2a 0.507 0.920 0.447
F 2a 0.986 0.611 0.698
F 2a 0.485 0.389 0.303
Ta has 6 F at 1.83–2.05 Å; In has 6 F at 2.05–2.08 Å.

The lowest states of the two searches for TaIn2F11, in the potential:
group  atoms  Å³/atom  meV/atom
C2        28    15.73       0.0
R32       28    13.79       0.1
P-1       28    16.09       1.3
P321      28    13.59       2.2
R3        28    13.44       4.0
P1        28    16.77       4.0
P21       28    15.12       5.1
P21       28    13.07       6.9
C2        14    12.68       6.9
P1        28    12.80       8.3
P-1       28    12.63       8.7
P1        28    13.66       9.8

The lowest of them:
P1; a 5.366, b 5.646, c 14.788, α 91.9, β 100.4, γ 90.0
Ta 0.174 0.471 0.381
Ta 0.802 0.028 0.635
In 0.326 0.231 0.143
In 0.822 0.728 0.143
In 0.688 0.770 0.873
In 0.191 0.267 0.873
F 0.011 0.678 0.276
F 0.262 0.257 0.277
F 0.651 0.037 0.175
F 0.338 0.264 0.465
F 0.374 0.249 0.008
F 0.462 0.638 0.366
F 0.359 0.955 0.845
F 0.070 0.685 0.462
F 0.124 0.921 0.117
F 0.521 0.543 0.171
F 0.994 0.420 0.107
F 0.870 0.303 0.352
F 0.016 0.577 0.899
F 0.616 0.815 0.553
F 0.644 0.749 0.008
F 0.527 0.195 0.665
F 0.485 0.461 0.841
F 0.744 0.820 0.740
F 0.895 0.077 0.909
F 0.881 0.236 0.551
F 0.993 0.241 0.739
F 0.105 0.861 0.650
Ta has 6 F at 1.83–2.05 Å; In has 6 F at 2.04–2.08 Å.

The lowest states of the two searches for Ta2InF13, in the potential:
group  atoms  Å³/atom  meV/atom
R-3       16    13.24       0.0
Cc        32    13.24       0.0
P-1       32    13.98       2.8
C2/m      16    13.69       3.5
C2/m      16    13.69       3.5
P-1       32    14.46       4.6
P1        32    14.57       4.8
Pc        32    13.73       6.1
P1        32    14.58       6.3
P1        32    14.72       7.6
P1        32    13.87       7.9
P1        32    13.88       8.0

The lowest of them:
R-3; a 5.126, b 5.126, c 27.925, α 90.0, β 90.0, γ 120.0
Ta 6c 0.667 0.333 0.260
In 3b 0.333 0.667 0.167
F 18f 0.966 0.368 0.207
F 18f 0.685 0.995 0.276
F 3a 0.000 0.000 0.000
Ta has 7 F at 1.84–2.06 Å; In has 6 F at 2.07 Å.

The lowest states of the two searches for Ta2In3F19, in the potential:
group  atoms  Å³/atom  meV/atom
R-3       24    13.67       0.0
R3        24    13.43       2.5
R3        24    13.38       3.4
P3        48    13.56       7.7
P1        24    13.75       8.0
R3        48    13.47      10.0
P1        48    13.30      13.1
Pc        48    13.69      13.8
P1        48    13.59      13.8
P1        48    13.75      14.1
P-1       24    14.04      15.1
P1        48    13.44      15.5

The lowest of them:
R-3; a 5.168, b 5.168, c 42.557, α 90.0, β 90.0, γ 120.0
Ta 6c 0.333 0.667 0.118
In 6c 0.667 0.333 0.058
In 3a 0.000 0.000 0.000
F 18f 0.316 0.312 0.129
F 18f 0.630 0.932 0.249
F 18f 0.334 0.299 0.029
F 3b 0.333 0.667 0.167
Ta has 7 F at 1.84–2.06 Å; In has 6 F at 2.05–2.08 Å.

The lowest states of the two searches for Ta3InF18, in the potential:
group  atoms  Å³/atom  meV/atom
P321      22    14.04       0.0
P321      22    14.03       0.0
P1        44    14.64       1.8
P1        44    14.64       2.7
P21       44    14.49       5.6
P21       44    14.98       7.7
P1        44    14.54       8.2
C2        22    14.02       9.3
C2        22    14.09       9.6
C2        44    14.11      10.2
P21       44    14.91      10.4
P1        44    15.16      11.3

The lowest of them:
P321; a 8.618, b 8.618, c 4.803, α 90.0, β 90.0, γ 120.0
Ta 3e 0.643 0.643 0.000
In 1b 0.000 0.000 0.500
F 6g 0.780 0.869 0.241
F 6g 0.898 0.441 0.753
F 6g 0.425 0.209 0.202
Ta has 6 F at 1.83–2.05 Å; In has 6 F at 2.07 Å.

The lowest states of the two searches for ZrTaF9, in the potential:
group  atoms  Å³/atom  meV/atom
P-1       22    12.36       0.0
P1        44    14.17       0.1
C2        22    14.21       0.3
P21       44    14.16       1.4
P1        44    14.21       6.5
P1        44    14.29       9.8
P-1       22    14.22      10.8
P-1       22    13.62      12.1
P-1       22    13.59      12.4
P1        22    14.39      13.2
P21       22    14.38      13.3
P21       22    14.72      13.8

The lowest of them:
P-1; a 5.365, b 6.980, c 7.795, α 68.8, β 88.0, γ 88.8
Zr 2i 0.251 0.324 0.583
Ta 2i 0.749 0.866 0.854
F 2i 0.415 0.590 0.586
F 2i 0.762 0.830 0.604
F 2i 0.744 0.069 0.960
F 2i 0.489 0.692 0.886
F 2i 0.022 0.699 0.884
F 2i 0.503 0.082 0.692
F 2i 0.996 0.086 0.689
F 2i 0.262 0.285 0.863
F 2i 0.917 0.468 0.646
Zr has 8 F at 2.07–2.16 Å; Ta has 7 F at 1.82–2.07 Å.

The lowest states of the two searches for ZrTa2F14, in the potential:
group  atoms  Å³/atom  meV/atom
P1        34    15.23       0.0
P1        34    15.22       0.2
P1        34    15.50       1.9
P1        34    14.86       3.6
P1        34    15.04       4.0
P-1       34    14.37       5.0
P1        34    14.60       7.7
C2        17    15.28       7.9
P1        34    15.22       8.0
P1        17    15.18       8.2
P1        34    14.10      10.7
P1        17    13.73      15.2

The lowest of them:
P1; a 5.514, b 5.569, c 17.044, α 97.2, β 94.2, γ 90.1
Zr 0.657 0.071 0.537
Zr 0.147 0.541 0.459
Ta 0.380 0.443 0.685
Ta 0.427 0.798 0.311
Ta 0.365 0.124 0.071
Ta 0.019 0.566 0.927
F 0.569 0.085 0.989
F 0.226 0.397 0.011
F 0.621 0.973 0.402
F 0.183 0.546 0.594
F 0.448 0.526 0.376
F 0.357 0.121 0.619
F 0.796 0.589 0.005
F 0.549 0.344 0.139
F 0.646 0.433 0.611
F 0.160 0.845 0.385
F 0.823 0.009 0.632
F 0.983 0.403 0.363
F 0.848 0.730 0.856
F 0.467 0.859 0.118
F 0.072 0.160 0.118
F 0.938 0.258 0.882
F 0.712 0.721 0.266
F 0.094 0.402 0.731
F 0.379 0.270 0.484
F 0.426 0.779 0.512
F 0.151 0.882 0.992
F 0.319 0.580 0.884
F 0.896 0.781 0.499
F 0.908 0.281 0.497
F 0.453 0.761 0.722
F 0.357 0.089 0.274
F 0.225 0.617 0.236
F 0.576 0.312 0.759
Zr has 8 F at 1.88–2.29 Å; Ta has 6 F at 1.82–2.09 Å.

The lowest states of the two searches for ZrInF7, in the potential:
group  atoms  Å³/atom  meV/atom
C2/c      18    13.26       0.0
C2/c      18    13.26       0.0
P21       18    13.42       5.4
P21       18    13.42       5.4
C2/c      18    13.41       6.2
C2/c      18    13.41       6.2
P-1       18    13.44       8.3
P-1       18    13.44       8.3
Pc        18    13.52      12.0
P1        18    13.73      13.2
P1        18    13.72      13.2
P-1       18    14.04      19.5

The lowest of them:
C2/c; a 16.545, b 5.550, c 5.389, α 90.0, β 105.2, γ 90.0
Zr 4e 0.000 0.713 0.250
In 4c 0.750 0.250 0.500
F 8f 0.562 0.926 0.473
F 8f 0.731 0.928 0.310
F 8f 0.623 0.328 0.377
F 4a 0.000 0.000 0.500
Zr has 8 F at 2.07–2.16 Å; In has 6 F at 2.04–2.07 Å.

The lowest states of the two searches for ZrIn2F10, in the potential:
group  atoms  Å³/atom  meV/atom
P-1       52    14.27       0.0
P2        52    14.54       2.1
P1        52    14.31       2.3
Pm        52    14.51       3.4
Pm        52    14.65       4.0
P1        52    14.45       4.6
Pm        52    14.55       4.9
Pm        52    14.65       5.0
Pm        52    14.74       5.4
Pm        52    14.70       6.0
P21       52    14.54       7.6
Pc        52    14.61       7.6

The lowest of them:
P-1; a 5.354, b 8.044, c 17.238, α 89.3, β 90.0, γ 88.7
Zr 2i 0.000 0.514 0.318
Zr 2i 0.499 0.509 0.181
In 2i 0.504 0.993 0.836
In 1c 0.000 0.500 0.000
In 1a 0.000 0.000 0.000
In 2i 0.996 0.012 0.336
In 1h 0.500 0.500 0.500
In 1f 0.500 0.000 0.500
F 2i 0.171 0.966 0.106
F 2i 0.674 0.031 0.060
F 2i 0.712 0.491 0.079
F 2i 0.236 0.529 0.094
F 2i 0.810 0.013 0.232
F 2i 0.309 0.013 0.268
F 2i 0.847 0.405 0.216
F 2i 0.658 0.624 0.281
F 2i 0.567 0.753 0.150
F 2i 0.459 0.262 0.150
F 2i 0.323 0.384 0.273
F 2i 0.941 0.750 0.991
F 2i 0.182 0.644 0.228
F 2i 0.824 0.955 0.561
F 2i 0.332 0.021 0.606
F 2i 0.224 0.474 0.582
F 2i 0.748 0.515 0.591
F 2i 0.069 0.732 0.655
F 2i 0.957 0.242 0.646
F 2i 0.433 0.750 0.501
Zr has 8 F at 2.06–2.16 Å; In has 6 F at 2.03–2.08 Å.

The lowest states of the two searches for ZrTa2InF17, in the potential:
group  atoms  Å³/atom  meV/atom
P1        42    15.34       0.0
P1        21    15.43       0.2
P1        42    15.39       0.7
P1        42    15.84       0.8
P1        21    15.46       1.2
P1        42    14.95       1.5
P1        21    15.69       1.8
P1        21    15.70       1.8
P1        21    15.41       1.9
P1        21    15.45       2.4
P1        42    15.48       2.6
P1        42    15.63       2.7

The lowest of them:
P1; a 7.555, b 8.001, c 11.075, α 77.6, β 80.3, γ 89.0
Zr 0.189 0.763 0.285
Zr 0.713 0.257 0.264
Ta 0.242 0.652 0.950
Ta 0.831 0.664 0.608
Ta 0.732 0.078 0.948
Ta 0.353 0.224 0.586
In 0.647 0.753 0.286
In 0.166 0.278 0.265
F 0.218 0.785 0.094
F 0.484 0.091 0.959
F 0.389 0.837 0.367
F 0.663 0.882 0.099
F 0.958 0.043 0.995
F 0.979 0.672 0.722
F 0.180 0.026 0.240
F 0.687 0.003 0.310
F 0.402 0.994 0.599
F 0.225 0.856 0.839
F 0.050 0.741 0.465
F 0.425 0.641 0.237
F 0.262 0.510 0.838
F 0.625 0.601 0.721
F 0.928 0.788 0.255
F 0.331 0.459 0.515
F 0.218 0.192 0.452
F 0.688 0.216 0.086
F 0.994 0.628 0.005
F 0.906 0.219 0.376
F 0.260 0.449 0.089
F 0.485 0.682 0.952
F 0.507 0.261 0.691
F 0.730 0.512 0.253
F 0.112 0.513 0.314
F 0.902 0.452 0.578
F 0.789 0.285 0.839
F 0.573 0.254 0.446
F 0.961 0.290 0.155
F 0.767 0.941 0.834
F 0.147 0.202 0.702
F 0.445 0.279 0.247
F 0.792 0.898 0.568
F 0.688 0.660 0.468
Zr has 7 F at 1.99–2.10 Å; Ta has 6 F at 1.82–2.09 Å; In has 7 F at 2.07–2.17 Å.

The lowest states of the two searches for Zr2TaInF16, in the potential:
group  atoms  Å³/atom  meV/atom
Pc        40    11.62       0.0
P1        20    11.63       0.9
P1        20    11.63       1.0
P-1       40    11.89       1.6
P1        40    11.65       3.0
P1        40    11.64       3.0
P1        40    11.65       3.3
P-1       40    11.67       3.4
P-1       40    11.68       3.4
P1        40    11.64       3.5
P1        40    11.64       3.7
P1        40    11.65       3.8

The lowest of them:
Pc; a 7.874, b 5.555, c 11.694, α 90.0, β 114.6, γ 90.0
Zr 2a 0.562 0.080 0.486
Zr 2a 0.693 0.413 0.276
Ta 2a 0.192 0.579 0.271
In 2a 0.061 0.913 0.483
F 2a 0.334 0.987 0.033
F 2a 0.179 0.579 0.438
F 2a 0.573 0.089 0.308
F 2a 0.932 0.493 0.220
F 2a 0.673 0.407 0.450
F 2a 0.831 0.004 0.038
F 2a 0.418 0.511 0.224
F 2a 0.084 0.888 0.295
F 2a 0.415 0.777 0.377
F 2a 0.127 0.305 0.142
F 2a 0.920 0.207 0.374
F 2a 0.620 0.703 0.138
F 2a 0.632 0.214 0.118
F 2a 0.829 0.705 0.374
F 2a 0.139 0.763 0.122
F 2a 0.326 0.291 0.368
Zr has 8 F at 2.00–2.28 Å; Ta has 8 F at 1.91–2.11 Å; In has 8 F at 2.06–2.32 Å.

The lowest states of the two searches for InF3, in the potential:
group  atoms  Å³/atom  meV/atom
R-3c       8    14.66       0.0
R-3c       8    14.68       0.0
C2/c      24    15.13       2.3
C2/c      24    15.13       2.3
Pnma      16    15.28       3.1
Pnma      16    15.28       3.1
P-31c     16    14.09       4.7
P-31c     16    14.12       4.7
Im-3      16    15.80       6.3
Im-3      16    15.79       6.3
P6322      8    13.93       7.7
P6322      8    13.93       7.7

The lowest of them:
R-3c; a 5.302, b 5.302, c 14.450, α 90.0, β 90.0, γ 120.0
In 6b 0.000 0.000 0.500
F 18e 0.626 0.626 0.250
In has 6 F at 2.06 Å.
